# A swap for S1785: AlAsXeO5

Its self-consistent runs, the preliminary ones and those for corrections included. Energies and band edges depend on the cutoff and k-points, and different programs and functionals share no zero. A gap that is reported also takes in k-points off these meshes
| Program | Functional | Cutoff (eV) | Cell | Å³/atom | k-points | Energy (eV) | Band edges on its mesh (eV) | Pressure (GPa) | Largest force (eV/Å) |
| --- | --- | --- | --- | --- | --- | --- | --- | --- | --- |
| Our DFT code | r2scan+rvv10 | 500 | Al2As2Xe2O10 | 15.445 | 22 | −27308.82135 | 3.6383 6.5368 | −0.119 | 0.0770 |
| Our DFT code | r2scan+rvv10 | 500 | Al2As2Xe2O10 | 15.450 | 22 | −27308.82222 | 3.6393 6.5714 | −0.001 | 0.0066 |
| Our DFT code | r2scan+rvv10 | 500 | Al2As2Xe2O10 | 15.450 | 86 | −27308.82227 | 3.6519 6.5511 | −0.000 | 0.0068 |
| Our DFT code | r2scan+rvv10 | 500 | As10Al10Xe10O50 | 15.450 | 6 | −136541.12880 | 4.5492 5.7865 | −0.048 | 0.0175 |
| Our DFT code | r2scan+rvv10 (spin) | 500 | As10Al10Xe10O50 | 15.450 | 6 | −136541.12880 | 4.5492 5.7865 | −0.048 | 0.0175 |
| Our DFT code | r2scan+rvv10 | 500 | As10Al10Xe10O50 | 15.450 | 6 | −136541.19580 | 4.5788 5.7812 | −0.013 | 0.0216 |
| Our DFT code | r2scan+rvv10 (spin) | 500 | As10Al10Xe10O50 | 15.450 | 6 | −136541.19580 | 4.5788 5.7812 | −0.013 | 0.0216 |
| Our DFT code | r2scan+rvv10 | 500 | As10Al10Xe10O50 | 15.450 | 6 | −136541.23335 | 4.5238 5.7688 | −0.045 | 0.0255 |
| Our DFT code | r2scan+rvv10 (spin) | 500 | As10Al10Xe10O50 | 15.450 | 6 | −136541.23335 | 4.5238 5.7688 | −0.045 | 0.0255 |
| Our DFT code | r2scan+rvv10 | 500 | Al2As2Xe2O10 | 15.450 | 46 | −27308.82228 | 3.6558 6.5474 | −0.000 | 0.0068 |
| Our DFT code | r2scan+rvv10 | 500 | Al2As2Xe2O10 | 15.450 | 22 | −27308.82222 | 3.6393 6.5714 |  |  |
| Our DFT code | r2scan+rvv10 | 500 | Al2As2Xe2O10 | 15.450 | 22 | −27308.82201 | 3.6559 6.5765 | −0.001 | 0.0059 |
| Our DFT code | r2scan+rvv10 | 500 | As10Al10Xe10O50 | 15.450 | 10 | −136541.23469 | 4.5235 5.7688 | −0.044 | 0.0256 |
| Our DFT code | r2scan+rvv10 | 500 | As10Al10Xe10O50 | 15.450 | 10 | −136541.19708 | 4.5787 5.7812 | −0.012 | 0.0217 |
| Our DFT code | r2scan+rvv10 | 500 | As10Al10Xe10O50 | 15.450 | 10 | −136541.13011 | 4.5482 5.7864 | −0.047 | 0.0183 |
| Our DFT code | r2scan+rvv10 | 500 | Al10As10Xe10O50 | 15.450 | 6 | −136544.10996 | 3.6569 6.5732 | −0.003 | 0.0134 |
